# Tests for magnetic moments: MoXeO3

The nominal charges in MoXeO3 are Mo +4, Xe +2 and O -2.

Our DFT code, spin-polarised r²SCAN+U with U in eV of Mo 3.76, polymorph S112, seeded moments: free atoms (some lines and columns)
Crystal: 30 atoms, lattice volume = 765.554 Å³
Starting moments: Σ|m| = 12 μB on 6 of 30 sites
SCF iter   1: F=-72435.145498 eV  dr2=1.02e2  M=0.000 μB ∫|m|=5.297 μB
SCF iter   2: F=-72492.176172 eV  dr2=1.20e1  M=0.000 μB ∫|m|=6.296 μB
SCF iter  13: F=-72497.824320 eV  dr2=2.08e-4  M=0.000 μB ∫|m|=0.181 μB
SCF iter  24: F=-72497.825358 eV  dr2=5.34e-11  M=0.000 μB ∫|m|=0.000 μB
SCF converged after 24 iterations
Magnetization: 0.0000 μB (120.0000 up, 120.0000 down)
Absolute magnetization: 0.0001 μB (∫|ρ↑−ρ↓|, with the PAW one-centre terms)
E sigma→0 (E₀):  -72497.825358 eV

Our DFT code, spin-polarised r²SCAN+U with U in eV of Mo 3.76, polymorph S112, seeded moments: nominal charges (some lines and columns)
Crystal: 30 atoms, lattice volume = 765.554 Å³
Starting moments: Σ|m| = 11.4 μB on 6 of 30 sites
SCF iter   1: dr2=1.25e2  M=0.000 μB ∫|m|=5.411 μB
SCF iter   2: dr2=1.26e1  M=0.000 μB ∫|m|=7.767 μB
SCF iter  16: F=-72497.791799 eV  dr2=4.17e-3  M=0.000 μB ∫|m|=1.371 μB
SCF iter  30: F=-72497.825358 eV  dr2=1.11e-10  M=0.000 μB ∫|m|=0.000 μB
SCF converged after 30 iterations
Magnetization: 0.0000 μB (120.0000 up, 120.0000 down)
Absolute magnetization: 0.0001 μB (∫|ρ↑−ρ↓|, with the PAW one-centre terms)
E sigma→0 (E₀):  -72497.825358 eV

Our DFT code, spin-polarised r²SCAN+U with U in eV of Mo 3.76, polymorph S112, a start without moments: last state (some lines and columns)
Crystal: 30 atoms, lattice volume = 765.554 Å³
SCF iter   1: dr2=1.18e2  M=0.000 μB ∫|m|=0.000 μB
SCF iter   2: dr2=1.15e1  M=0.000 μB ∫|m|=0.000 μB
SCF iter   7: dr2=1.33e-2  M=0.000 μB ∫|m|=0.000 μB
SCF iter  13: F=-72497.825354 eV  dr2=7.31e-6  M=0.000 μB ∫|m|=0.000 μB
SCF converged after 13 iterations
Magnetization: 0.0000 μB (120.0000 up, 120.0000 down)
Absolute magnetization: 0.0000 μB (∫|ρ↑−ρ↓|)
E sigma→0 (E₀):  -72497.825354 eV

Our DFT code, spin-polarised r²SCAN+U with U in eV of Mo 3.77, polymorph S2, seeded moments: free atoms (some lines and columns)
Crystal: 20 atoms, lattice volume = 443.918 Å³
Starting moments: Σ|m| = 8 μB on 4 of 20 sites
SCF iter   1: F=-48290.411932 eV  dr2=6.64e1  M=0.000 μB ∫|m|=3.564 μB
SCF iter   2: F=-48327.694492 eV  dr2=8.01e0  M=0.000 μB ∫|m|=4.181 μB
SCF iter  13: F=-48331.621800 eV  dr2=1.27e-4  M=0.000 μB ∫|m|=0.120 μB
SCF iter  24: F=-48331.622490 eV  dr2=2.23e-11  M=0.000 μB ∫|m|=0.000 μB
SCF converged after 24 iterations
Magnetization: 0.0000 μB (80.0000 up, 80.0000 down)
Absolute magnetization: 0.0001 μB (∫|ρ↑−ρ↓|, with the PAW one-centre terms)
E sigma→0 (E₀):  -48331.622490 eV

Our DFT code, spin-polarised r²SCAN+U with U in eV of Mo 3.77, polymorph S2, seeded moments: nominal charges (some lines and columns)
Crystal: 20 atoms, lattice volume = 443.918 Å³
Starting moments: Σ|m| = 7.6 μB on 4 of 20 sites
SCF iter   1: dr2=8.18e1  M=0.000 μB ∫|m|=3.637 μB
SCF iter   2: dr2=8.52e0  M=0.000 μB ∫|m|=5.156 μB
SCF iter  16: F=-48331.602736 eV  dr2=2.61e-3  M=0.000 μB ∫|m|=0.859 μB
SCF iter  30: F=-48331.622490 eV  dr2=5.97e-11  M=0.000 μB ∫|m|=0.000 μB
SCF converged after 30 iterations
Magnetization: 0.0000 μB (80.0000 up, 80.0000 down)
Absolute magnetization: 0.0000 μB (∫|ρ↑−ρ↓|, with the PAW one-centre terms)
E sigma→0 (E₀):  -48331.622490 eV

Our DFT code, spin-polarised r²SCAN+U with U in eV of Mo 3.77, polymorph S2, a start without moments: last state (some lines and columns)
Crystal: 20 atoms, lattice volume = 443.918 Å³
SCF iter   1: dr2=7.73e1  M=0.000 μB ∫|m|=0.000 μB
SCF iter   2: dr2=7.70e0  M=0.000 μB ∫|m|=0.000 μB
SCF iter   7: dr2=3.56e-3  M=0.000 μB ∫|m|=0.000 μB
SCF iter  12: F=-48331.622477 eV  dr2=1.97e-5  M=0.000 μB ∫|m|=0.000 μB
SCF converged after 12 iterations
Magnetization: 0.0000 μB (80.0000 up, 80.0000 down)
Absolute magnetization: 0.0000 μB (∫|ρ↑−ρ↓|)
E sigma→0 (E₀):  -48331.622477 eV

Our DFT code, spin-polarised r²SCAN+U with U in eV of Mo 3.76, polymorph S51, seeded moments: free atoms (some lines and columns)
Crystal: 30 atoms, lattice volume = 738.198 Å³
Starting moments: Σ|m| = 12 μB on 6 of 30 sites
SCF iter   1: F=-72435.148535 eV  dr2=1.02e2  M=0.000 μB ∫|m|=5.287 μB
SCF iter   2: F=-72492.080661 eV  dr2=1.21e1  M=0.000 μB ∫|m|=6.287 μB
SCF iter  13: F=-72497.837783 eV  dr2=1.80e-4  M=0.000 μB ∫|m|=0.160 μB
SCF iter  24: F=-72497.838625 eV  dr2=6.25e-11  M=0.000 μB ∫|m|=0.000 μB
SCF converged after 24 iterations
Magnetization: 0.0000 μB (120.0000 up, 120.0000 down)
Absolute magnetization: 0.0001 μB (∫|ρ↑−ρ↓|, with the PAW one-centre terms)
E sigma→0 (E₀):  -72497.838625 eV

Our DFT code, spin-polarised r²SCAN+U with U in eV of Mo 3.76, polymorph S51, seeded moments: nominal charges (some lines and columns)
Crystal: 30 atoms, lattice volume = 738.198 Å³
Starting moments: Σ|m| = 11.4 μB on 6 of 30 sites
SCF iter   1: dr2=1.24e2  M=0.000 μB ∫|m|=5.390 μB
SCF iter   2: dr2=1.27e1  M=0.000 μB ∫|m|=7.757 μB
SCF iter  16: F=-72497.805339 eV  dr2=4.10e-3  M=0.000 μB ∫|m|=1.368 μB
SCF iter  30: F=-72497.838625 eV  dr2=8.97e-11  M=0.000 μB ∫|m|=0.000 μB
SCF converged after 30 iterations
Magnetization: 0.0000 μB (120.0000 up, 120.0000 down)
Absolute magnetization: 0.0001 μB (∫|ρ↑−ρ↓|, with the PAW one-centre terms)
E sigma→0 (E₀):  -72497.838625 eV

Our DFT code, spin-polarised r²SCAN+U with U in eV of Mo 3.76, polymorph S51, a start without moments: last state (some lines and columns)
Crystal: 30 atoms, lattice volume = 738.198 Å³
SCF iter   1: dr2=1.18e2  M=0.000 μB ∫|m|=0.000 μB
SCF iter   2: dr2=1.16e1  M=0.000 μB ∫|m|=0.000 μB
SCF iter   7: dr2=9.43e-3  M=0.000 μB ∫|m|=0.000 μB
SCF iter  13: F=-72497.838617 eV  dr2=1.55e-5  M=0.000 μB ∫|m|=0.000 μB
SCF converged after 13 iterations
Magnetization: 0.0000 μB (120.0000 up, 120.0000 down)
Absolute magnetization: 0.0000 μB (∫|ρ↑−ρ↓|, with the PAW one-centre terms)
E sigma→0 (E₀):  -72497.838617 eV

Our DFT code, spin-polarised r²SCAN+U with U in eV of Mo 3.76, polymorph S1, seeded moments: free atoms (some lines and columns)
Crystal: 30 atoms, lattice volume = 643.422 Å³
Starting moments: Σ|m| = 12 μB on 6 of 30 sites
SCF iter   1: F=-72435.712953 eV  dr2=9.92e1  M=0.000 μB ∫|m|=5.326 μB
SCF iter   2: F=-72491.477653 eV  dr2=1.20e1  M=0.000 μB ∫|m|=6.267 μB
SCF iter  13: F=-72497.396454 eV  dr2=1.86e-4  M=0.000 μB ∫|m|=0.186 μB
SCF iter  25: F=-72497.397539 eV  dr2=2.61e-11  M=0.000 μB ∫|m|=0.000 μB
SCF converged after 25 iterations
Magnetization: 0.0000 μB (120.0000 up, 120.0000 down)
Absolute magnetization: 0.0001 μB (∫|ρ↑−ρ↓|, with the PAW one-centre terms)
E sigma→0 (E₀):  -72497.397539 eV

Our DFT code, spin-polarised r²SCAN+U with U in eV of Mo 3.76, polymorph S1, seeded moments: nominal charges (some lines and columns)
Crystal: 30 atoms, lattice volume = 643.422 Å³
Starting moments: Σ|m| = 11.4 μB on 6 of 30 sites
SCF iter   1: dr2=1.22e2  M=0.000 μB ∫|m|=5.445 μB
SCF iter   2: dr2=1.27e1  M=0.000 μB ∫|m|=7.774 μB
SCF iter  16: F=-72497.368027 eV  dr2=3.80e-3  M=0.000 μB ∫|m|=1.294 μB
SCF iter  30: F=-72497.397539 eV  dr2=1.95e-10  M=0.000 μB ∫|m|=0.000 μB
SCF converged after 30 iterations
Magnetization: 0.0000 μB (120.0000 up, 120.0000 down)
Absolute magnetization: 0.0001 μB (∫|ρ↑−ρ↓|, with the PAW one-centre terms)
E sigma→0 (E₀):  -72497.397539 eV

Our DFT code, spin-polarised r²SCAN+U with U in eV of Mo 3.76, polymorph S1, a start without moments: last state (some lines and columns)
Crystal: 30 atoms, lattice volume = 643.422 Å³
SCF iter   1: dr2=1.16e2  M=0.000 μB ∫|m|=0.000 μB
SCF iter   2: dr2=1.15e1  M=0.000 μB ∫|m|=0.000 μB
SCF iter   7: dr2=5.12e-3  M=0.000 μB ∫|m|=0.000 μB
SCF iter  13: F=-72497.397537 eV  dr2=4.12e-6  M=0.000 μB ∫|m|=0.000 μB
SCF converged after 13 iterations
Magnetization: 0.0000 μB (120.0000 up, 120.0000 down)
Absolute magnetization: 0.0000 μB (∫|ρ↑−ρ↓|)
E sigma→0 (E₀):  -72497.397537 eV

Our DFT code, spin-polarised r²SCAN+U with U in eV of Mo 3.67, polymorph S4, seeded moments: free atoms (some lines and columns)
Crystal: 60 atoms, lattice volume = 1292.500 Å³
Starting moments: Σ|m| = 24 μB on 12 of 60 sites
SCF iter   1: F=-144872.282842 eV  dr2=1.99e2  M=0.000 μB ∫|m|=10.535 μB
SCF iter   2: F=-144984.333014 eV  dr2=2.39e1  M=0.000 μB ∫|m|=12.385 μB
SCF iter  13: F=-144996.113233 eV  dr2=3.41e-4  M=0.000 μB ∫|m|=0.343 μB
SCF iter  24: F=-144996.115131 eV  dr2=1.21e-10  M=0.000 μB ∫|m|=0.000 μB
SCF converged after 24 iterations
Magnetization: 0.0000 μB (240.0000 up, 240.0000 down)
Absolute magnetization: 0.0002 μB (∫|ρ↑−ρ↓|, with the PAW one-centre terms)
E sigma→0 (E₀):  -144996.115131 eV

Our DFT code, spin-polarised r²SCAN+U with U in eV of Mo 3.67, polymorph S4, seeded moments: nominal charges (some lines and columns)
Crystal: 60 atoms, lattice volume = 1292.500 Å³
Starting moments: Σ|m| = 22.8 μB on 12 of 60 sites
SCF iter   1: dr2=2.44e2  M=0.000 μB ∫|m|=10.760 μB
SCF iter   2: dr2=2.54e1  M=0.000 μB ∫|m|=15.365 μB
SCF iter  16: F=-144996.042208 eV  dr2=8.43e-3  M=0.000 μB ∫|m|=2.858 μB
SCF iter  31: F=-144996.115131 eV  dr2=7.36e-11  M=0.000 μB ∫|m|=0.000 μB
SCF converged after 31 iterations
Magnetization: 0.0000 μB (240.0000 up, 240.0000 down)
Absolute magnetization: 0.0002 μB (∫|ρ↑−ρ↓|, with the PAW one-centre terms)
E sigma→0 (E₀):  -144996.115131 eV

Our DFT code, spin-polarised r²SCAN+U with U in eV of Mo 3.67, polymorph S4, a start without moments: last state (some lines and columns)
Crystal: 60 atoms, lattice volume = 1292.500 Å³
SCF iter   1: dr2=2.31e2  M=0.000 μB ∫|m|=0.000 μB
SCF iter   2: dr2=2.30e1  M=0.000 μB ∫|m|=0.000 μB
SCF iter   7: dr2=1.32e-2  M=0.000 μB ∫|m|=0.000 μB
SCF iter  13: F=-144996.115127 eV  dr2=7.14e-6  M=0.000 μB ∫|m|=0.000 μB
SCF converged after 13 iterations
Magnetization: 0.0000 μB (240.0000 up, 240.0000 down)
Absolute magnetization: 0.0000 μB (∫|ρ↑−ρ↓|)
E sigma→0 (E₀):  -144996.115127 eV

Our DFT code, spin-polarised r²SCAN+U with U in eV of Mo 3.77, polymorph S5, seeded moments: free atoms (some lines and columns)
Crystal: 40 atoms, lattice volume = 892.684 Å³
Starting moments: Σ|m| = 16 μB on 8 of 40 sites
SCF iter   1: F=-96580.658026 eV  dr2=1.33e2  M=0.000 μB ∫|m|=7.120 μB
SCF iter   2: F=-96655.401002 eV  dr2=1.60e1  M=0.000 μB ∫|m|=8.363 μB
SCF iter  13: F=-96663.220511 eV  dr2=2.54e-4  M=0.000 μB ∫|m|=0.242 μB
SCF iter  24: F=-96663.221904 eV  dr2=5.40e-11  M=0.000 μB ∫|m|=0.000 μB
SCF converged after 24 iterations
Magnetization: 0.0000 μB (160.0000 up, 160.0000 down)
Absolute magnetization: 0.0001 μB (∫|ρ↑−ρ↓|, with the PAW one-centre terms)
E sigma→0 (E₀):  -96663.221904 eV

Our DFT code, spin-polarised r²SCAN+U with U in eV of Mo 3.77, polymorph S5, seeded moments: nominal charges (some lines and columns)
Crystal: 40 atoms, lattice volume = 892.684 Å³
Starting moments: Σ|m| = 15.2 μB on 8 of 40 sites
SCF iter   1: dr2=1.64e2  M=0.000 μB ∫|m|=7.264 μB
SCF iter   2: dr2=1.70e1  M=0.000 μB ∫|m|=10.325 μB
SCF iter  16: F=-96663.187771 eV  dr2=4.78e-3  M=0.000 μB ∫|m|=1.596 μB
SCF iter  30: F=-96663.221904 eV  dr2=1.94e-10  M=0.000 μB ∫|m|=0.000 μB
SCF converged after 30 iterations
Magnetization: 0.0000 μB (160.0000 up, 160.0000 down)
Absolute magnetization: 0.0001 μB (∫|ρ↑−ρ↓|, with the PAW one-centre terms)
E sigma→0 (E₀):  -96663.221904 eV

Our DFT code, spin-polarised r²SCAN+U with U in eV of Mo 3.77, polymorph S5, a start without moments: last state (some lines and columns)
Crystal: 40 atoms, lattice volume = 892.684 Å³
SCF iter   1: dr2=1.55e2  M=0.000 μB ∫|m|=0.000 μB
SCF iter   2: dr2=1.54e1  M=0.000 μB ∫|m|=0.000 μB
SCF iter   7: dr2=8.60e-3  M=0.000 μB ∫|m|=0.000 μB
SCF iter  13: F=-96663.221901 eV  dr2=6.24e-6  M=0.000 μB ∫|m|=0.000 μB
SCF converged after 13 iterations
Magnetization: 0.0000 μB (160.0000 up, 160.0000 down)
Absolute magnetization: 0.0000 μB (∫|ρ↑−ρ↓|)
E sigma→0 (E₀):  -96663.221901 eV

Our DFT code, spin-polarised r²SCAN+U with U in eV of Mo 3.76, polymorph S6, seeded moments: free atoms (some lines and columns)
Crystal: 30 atoms, lattice volume = 645.324 Å³
Starting moments: Σ|m| = 12 μB on 6 of 30 sites
SCF iter   1: F=-72435.574293 eV  dr2=9.94e1  M=0.000 μB ∫|m|=5.325 μB
SCF iter   2: F=-72491.422322 eV  dr2=1.20e1  M=0.000 μB ∫|m|=6.255 μB
SCF iter  13: F=-72497.390397 eV  dr2=1.76e-4  M=0.000 μB ∫|m|=0.177 μB
SCF iter  25: F=-72497.391393 eV  dr2=3.10e-11  M=0.000 μB ∫|m|=0.000 μB
SCF converged after 25 iterations
Magnetization: 0.0000 μB (120.0000 up, 120.0000 down)
Absolute magnetization: 0.0001 μB (∫|ρ↑−ρ↓|, with the PAW one-centre terms)
E sigma→0 (E₀):  -72497.391393 eV

Our DFT code, spin-polarised r²SCAN+U with U in eV of Mo 3.76, polymorph S6, seeded moments: nominal charges (some lines and columns)
Crystal: 30 atoms, lattice volume = 645.324 Å³
Starting moments: Σ|m| = 11.4 μB on 6 of 30 sites
SCF iter   1: dr2=1.22e2  M=0.000 μB ∫|m|=5.451 μB
SCF iter   2: dr2=1.28e1  M=0.000 μB ∫|m|=7.784 μB
SCF iter  16: F=-72497.367974 eV  dr2=9.14e-3  M=0.000 μB ∫|m|=1.012 μB
SCF iter  31: F=-72497.391393 eV  dr2=4.93e-11  M=0.000 μB ∫|m|=0.000 μB
SCF converged after 31 iterations
Magnetization: 0.0000 μB (120.0000 up, 120.0000 down)
Absolute magnetization: 0.0001 μB (∫|ρ↑−ρ↓|, with the PAW one-centre terms)
E sigma→0 (E₀):  -72497.391393 eV

Our DFT code, spin-polarised r²SCAN+U with U in eV of Mo 3.76, polymorph S6, a start without moments: last state (some lines and columns)
Crystal: 30 atoms, lattice volume = 645.324 Å³
SCF iter   1: dr2=1.16e2  M=0.000 μB ∫|m|=0.000 μB
SCF iter   2: dr2=1.16e1  M=0.000 μB ∫|m|=0.000 μB
SCF iter   7: dr2=5.78e-3  M=0.000 μB ∫|m|=0.000 μB
SCF iter  13: F=-72497.391391 eV  dr2=3.52e-6  M=0.000 μB ∫|m|=0.000 μB
SCF converged after 13 iterations
Magnetization: 0.0000 μB (120.0000 up, 120.0000 down)
Absolute magnetization: 0.0000 μB (∫|ρ↑−ρ↓|)
E sigma→0 (E₀):  -72497.391391 eV

Our DFT code, spin-polarised r²SCAN+U with U in eV of Mo 3.76, polymorph S63, seeded moments: free atoms (some lines and columns)
Crystal: 40 atoms, lattice volume = 970.867 Å³
Starting moments: Σ|m| = 16 μB on 8 of 40 sites
SCF iter   1: F=-96580.399160 eV  dr2=1.35e2  M=0.000 μB ∫|m|=7.056 μB
SCF iter   2: F=-96656.095235 eV  dr2=1.60e1  M=0.000 μB ∫|m|=8.368 μB
SCF iter  13: F=-96663.712758 eV  dr2=2.80e-4  M=0.000 μB ∫|m|=0.247 μB
SCF iter  25: F=-96663.714198 eV  dr2=6.15e-11  M=0.000 μB ∫|m|=0.000 μB
SCF converged after 25 iterations
Magnetization: 0.0000 μB (160.0000 up, 160.0000 down)
Absolute magnetization: 0.0001 μB (∫|ρ↑−ρ↓|, with the PAW one-centre terms)
E sigma→0 (E₀):  -96663.714198 eV

Our DFT code, spin-polarised r²SCAN+U with U in eV of Mo 3.76, polymorph S63, seeded moments: nominal charges (some lines and columns)
Crystal: 40 atoms, lattice volume = 970.867 Å³
Starting moments: Σ|m| = 15.2 μB on 8 of 40 sites
SCF iter   1: dr2=1.66e2  M=0.000 μB ∫|m|=7.209 μB
SCF iter   2: dr2=1.68e1  M=0.000 μB ∫|m|=10.350 μB
SCF iter  16: F=-96663.669897 eV  dr2=5.45e-3  M=0.000 μB ∫|m|=1.823 μB
SCF iter  30: F=-96663.714198 eV  dr2=1.01e-10  M=0.000 μB ∫|m|=0.000 μB
SCF converged after 30 iterations
Magnetization: 0.0000 μB (160.0000 up, 160.0000 down)
Absolute magnetization: 0.0001 μB (∫|ρ↑−ρ↓|, with the PAW one-centre terms)
E sigma→0 (E₀):  -96663.714198 eV

Our DFT code, spin-polarised r²SCAN+U with U in eV of Mo 3.76, polymorph S63, a start without moments: last state (some lines and columns)
Crystal: 40 atoms, lattice volume = 970.867 Å³
SCF iter   1: dr2=1.57e2  M=0.000 μB ∫|m|=0.000 μB
SCF iter   2: dr2=1.54e1  M=0.000 μB ∫|m|=0.000 μB
SCF iter   7: dr2=1.76e-2  M=0.000 μB ∫|m|=0.000 μB
SCF iter  13: F=-96663.714186 eV  dr2=1.66e-5  M=0.000 μB ∫|m|=0.000 μB
SCF converged after 13 iterations
Magnetization: 0.0000 μB (160.0000 up, 160.0000 down)
Absolute magnetization: 0.0001 μB (∫|ρ↑−ρ↓|, with the PAW one-centre terms)
E sigma→0 (E₀):  -96663.714186 eV

Our DFT code, spin-polarised r²SCAN+U with U in eV of Mo 3.76, polymorph S69, seeded moments: free atoms (some lines and columns)
Crystal: 40 atoms, lattice volume = 981.296 Å³
Starting moments: Σ|m| = 16 μB on 8 of 40 sites
SCF iter   1: F=-96580.253761 eV  dr2=1.35e2  M=0.000 μB ∫|m|=7.073 μB
SCF iter   2: F=-96656.086280 eV  dr2=1.59e1  M=0.000 μB ∫|m|=8.397 μB
SCF iter  13: F=-96663.715528 eV  dr2=2.69e-4  M=0.000 μB ∫|m|=0.242 μB
SCF iter  24: F=-96663.716922 eV  dr2=1.25e-10  M=0.000 μB ∫|m|=0.000 μB
SCF converged after 24 iterations
Magnetization: 0.0000 μB (160.0000 up, 160.0000 down)
Absolute magnetization: 0.0001 μB (∫|ρ↑−ρ↓|, with the PAW one-centre terms)
E sigma→0 (E₀):  -96663.716922 eV

Our DFT code, spin-polarised r²SCAN+U with U in eV of Mo 3.76, polymorph S69, seeded moments: nominal charges (some lines and columns)
Crystal: 40 atoms, lattice volume = 981.296 Å³
Starting moments: Σ|m| = 15.2 μB on 8 of 40 sites
SCF iter   1: dr2=1.66e2  M=0.000 μB ∫|m|=7.214 μB
SCF iter   2: dr2=1.67e1  M=0.000 μB ∫|m|=10.358 μB
SCF iter  16: F=-96663.672839 eV  dr2=5.49e-3  M=0.000 μB ∫|m|=1.817 μB
SCF iter  30: F=-96663.716922 eV  dr2=1.15e-10  M=0.000 μB ∫|m|=0.000 μB
SCF converged after 30 iterations
Magnetization: 0.0000 μB (160.0000 up, 160.0000 down)
Absolute magnetization: 0.0001 μB (∫|ρ↑−ρ↓|, with the PAW one-centre terms)
E sigma→0 (E₀):  -96663.716922 eV

Our DFT code, spin-polarised r²SCAN+U with U in eV of Mo 3.76, polymorph S69, a start without moments: last state (some lines and columns)
Crystal: 40 atoms, lattice volume = 981.296 Å³
SCF iter   1: dr2=1.57e2  M=0.000 μB ∫|m|=0.000 μB
SCF iter   2: dr2=1.53e1  M=0.000 μB ∫|m|=0.000 μB
SCF iter   7: dr2=1.51e-2  M=0.000 μB ∫|m|=0.000 μB
SCF iter  13: F=-96663.716915 eV  dr2=1.10e-5  M=0.000 μB ∫|m|=0.000 μB
SCF converged after 13 iterations
Magnetization: 0.0000 μB (160.0000 up, 160.0000 down)
Absolute magnetization: 0.0000 μB (∫|ρ↑−ρ↓|, with the PAW one-centre terms)
E sigma→0 (E₀):  -96663.716915 eV

Our DFT code, spin-polarised r²SCAN+U with U in eV of Mo 3.76, polymorph S7, seeded moments: free atoms (some lines and columns)
Crystal: 30 atoms, lattice volume = 645.335 Å³
Starting moments: Σ|m| = 12 μB on 6 of 30 sites
SCF iter   1: F=-72435.591465 eV  dr2=9.94e1  M=0.000 μB ∫|m|=5.320 μB
SCF iter   2: F=-72491.411882 eV  dr2=1.20e1  M=0.000 μB ∫|m|=6.251 μB
SCF iter  13: F=-72497.385252 eV  dr2=1.77e-4  M=0.000 μB ∫|m|=0.177 μB
SCF iter  25: F=-72497.386247 eV  dr2=2.92e-11  M=0.000 μB ∫|m|=0.000 μB
SCF converged after 25 iterations
Magnetization: 0.0000 μB (120.0000 up, 120.0000 down)
Absolute magnetization: 0.0001 μB (∫|ρ↑−ρ↓|, with the PAW one-centre terms)
E sigma→0 (E₀):  -72497.386247 eV

Our DFT code, spin-polarised r²SCAN+U with U in eV of Mo 3.76, polymorph S7, seeded moments: nominal charges (some lines and columns)
Crystal: 30 atoms, lattice volume = 645.335 Å³
Starting moments: Σ|m| = 11.4 μB on 6 of 30 sites
SCF iter   1: dr2=1.22e2  M=0.000 μB ∫|m|=5.451 μB
SCF iter   2: dr2=1.28e1  M=0.000 μB ∫|m|=7.764 μB
SCF iter  16: F=-72497.349514 eV  dr2=4.20e-3  M=0.000 μB ∫|m|=1.436 μB
SCF iter  31: F=-72497.386247 eV  dr2=2.20e-11  M=0.000 μB ∫|m|=0.000 μB
SCF converged after 31 iterations
Magnetization: 0.0000 μB (120.0000 up, 120.0000 down)
Absolute magnetization: 0.0001 μB (∫|ρ↑−ρ↓|, with the PAW one-centre terms)
E sigma→0 (E₀):  -72497.386247 eV

Our DFT code, spin-polarised r²SCAN+U with U in eV of Mo 3.76, polymorph S7, a start without moments: last state (some lines and columns)
Crystal: 30 atoms, lattice volume = 645.335 Å³
SCF iter   1: dr2=1.16e2  M=0.000 μB ∫|m|=0.000 μB
SCF iter   2: dr2=1.16e1  M=0.000 μB ∫|m|=0.000 μB
SCF iter   7: dr2=5.39e-3  M=0.000 μB ∫|m|=0.000 μB
SCF iter  13: F=-72497.386245 eV  dr2=3.07e-6  M=0.000 μB ∫|m|=0.000 μB
SCF converged after 13 iterations
Magnetization: 0.0000 μB (120.0000 up, 120.0000 down)
Absolute magnetization: 0.0000 μB (∫|ρ↑−ρ↓|)
E sigma→0 (E₀):  -72497.386245 eV

Our DFT code, spin-polarised r²SCAN+U with U in eV of Mo 3.67, polymorph S8, seeded moments: free atoms (some lines and columns)
Crystal: 60 atoms, lattice volume = 1328.502 Å³
Starting moments: Σ|m| = 24 μB on 12 of 60 sites
SCF iter   1: F=-144872.240196 eV  dr2=1.99e2  M=0.000 μB ∫|m|=10.550 μB
SCF iter   2: F=-144984.579274 eV  dr2=2.37e1  M=0.000 μB ∫|m|=12.389 μB
SCF iter  13: F=-144996.194341 eV  dr2=3.56e-4  M=0.000 μB ∫|m|=0.346 μB
SCF iter  24: F=-144996.196276 eV  dr2=8.70e-11  M=0.000 μB ∫|m|=0.000 μB
SCF converged after 24 iterations
Magnetization: 0.0000 μB (240.0000 up, 240.0000 down)
Absolute magnetization: 0.0002 μB (∫|ρ↑−ρ↓|, with the PAW one-centre terms)
E sigma→0 (E₀):  -144996.196276 eV

Our DFT code, spin-polarised r²SCAN+U with U in eV of Mo 3.67, polymorph S8, seeded moments: nominal charges (some lines and columns)
Crystal: 60 atoms, lattice volume = 1328.502 Å³
Starting moments: Σ|m| = 22.8 μB on 12 of 60 sites
SCF iter   1: dr2=2.45e2  M=0.000 μB ∫|m|=10.758 μB
SCF iter   2: dr2=2.52e1  M=0.000 μB ∫|m|=15.307 μB
SCF iter  16: F=-144996.157098 eV  dr2=6.79e-3  M=0.000 μB ∫|m|=2.067 μB
SCF iter  30: F=-144996.196276 eV  dr2=7.19e-11  M=0.000 μB ∫|m|=0.000 μB
SCF converged after 30 iterations
Magnetization: 0.0000 μB (240.0000 up, 240.0000 down)
Absolute magnetization: 0.0002 μB (∫|ρ↑−ρ↓|, with the PAW one-centre terms)
E sigma→0 (E₀):  -144996.196276 eV

Our DFT code, spin-polarised r²SCAN+U with U in eV of Mo 3.67, polymorph S8, a start without moments: last state (some lines and columns)
Crystal: 60 atoms, lattice volume = 1328.502 Å³
SCF iter   1: dr2=2.31e2  M=0.000 μB ∫|m|=0.000 μB
SCF iter   2: dr2=2.29e1  M=0.000 μB ∫|m|=0.000 μB
SCF iter   7: dr2=1.37e-2  M=0.000 μB ∫|m|=0.000 μB
SCF iter  13: F=-144996.196272 eV  dr2=7.69e-6  M=0.000 μB ∫|m|=0.000 μB
SCF converged after 13 iterations
Magnetization: 0.0000 μB (240.0000 up, 240.0000 down)
Absolute magnetization: 0.0000 μB (∫|ρ↑−ρ↓|, with the PAW one-centre terms)
E sigma→0 (E₀):  -144996.196272 eV

Our DFT code, spin-polarised r²SCAN+U with U in eV of Mo 3.77, polymorph S9, seeded moments: free atoms (some lines and columns)
Crystal: 40 atoms, lattice volume = 889.061 Å³
Starting moments: Σ|m| = 16 μB on 8 of 40 sites
SCF iter   1: F=-96580.557715 eV  dr2=1.33e2  M=0.000 μB ∫|m|=7.107 μB
SCF iter   2: F=-96655.326015 eV  dr2=1.61e1  M=0.000 μB ∫|m|=8.350 μB
SCF iter  13: F=-96663.213761 eV  dr2=2.59e-4  M=0.000 μB ∫|m|=0.239 μB
SCF iter  25: F=-96663.215123 eV  dr2=3.35e-11  M=0.000 μB ∫|m|=0.000 μB
SCF converged after 25 iterations
Magnetization: 0.0000 μB (160.0000 up, 160.0000 down)
Absolute magnetization: 0.0001 μB (∫|ρ↑−ρ↓|, with the PAW one-centre terms)
E sigma→0 (E₀):  -96663.215123 eV

Our DFT code, spin-polarised r²SCAN+U with U in eV of Mo 3.77, polymorph S9, seeded moments: nominal charges (some lines and columns)
Crystal: 40 atoms, lattice volume = 889.061 Å³
Starting moments: Σ|m| = 15.2 μB on 8 of 40 sites
SCF iter   1: dr2=1.64e2  M=0.000 μB ∫|m|=7.285 μB
SCF iter   2: dr2=1.70e1  M=0.000 μB ∫|m|=10.308 μB
SCF iter  17: F=-96663.194761 eV  dr2=2.31e-3  M=0.000 μB ∫|m|=1.235 μB
SCF iter  32: F=-96663.215123 eV  dr2=1.17e-10  M=0.000 μB ∫|m|=0.000 μB
SCF converged after 32 iterations
Magnetization: 0.0000 μB (160.0000 up, 160.0000 down)
Absolute magnetization: 0.0001 μB (∫|ρ↑−ρ↓|, with the PAW one-centre terms)
E sigma→0 (E₀):  -96663.215123 eV

Our DFT code, spin-polarised r²SCAN+U with U in eV of Mo 3.77, polymorph S9, a start without moments: last state (some lines and columns)
Crystal: 40 atoms, lattice volume = 889.061 Å³
SCF iter   1: dr2=1.55e2  M=0.000 μB ∫|m|=0.000 μB
SCF iter   2: dr2=1.55e1  M=0.000 μB ∫|m|=0.000 μB
SCF iter   7: dr2=6.84e-3  M=0.000 μB ∫|m|=0.000 μB
SCF iter  13: F=-96663.215119 eV  dr2=9.29e-6  M=0.000 μB ∫|m|=0.000 μB
SCF converged after 13 iterations
Magnetization: 0.0000 μB (160.0000 up, 160.0000 down)
Absolute magnetization: 0.0000 μB (∫|ρ↑−ρ↓|)
E sigma→0 (E₀):  -96663.215119 eV
